# A search under pressure: RbCu2BO3

DFT here is VASP in r²SCAN+rVV10.

P1 at 5 GPa, as DFT relaxed it:
C2/m; a 10.658, b 5.458, c 6.571, α 90.0, β 111.6, γ 90.0
Rb 4i 0.851 0.000 0.514
Cu 4e 0.750 0.750 0.000
Cu 4g 0.000 0.259 0.000
B 4i 0.956 0.500 0.338
O 8j 0.921 0.725 0.205
O 4i 0.599 0.000 0.487
Rb has 7 O at 2.62–2.88 Å; Cu has 2 O at 1.83 Å; B has 4 O at 1.47–1.48 Å.

VASP's OSZICAR for P1 at 5 GPa, and the stress from its OUTCAR, to which the script adds a correction for the finite basis (the Pulay stress):
       N       E                     dE             d eps       ncg     rms          rms(c)
DAV:   1    -0.144893096002E+03   -0.14489E+03   -0.48492E+00  6640   0.248E+01    0.132E+01
DAV:   2    -0.144683272006E+03    0.20982E+00   -0.41296E+00  6048   0.337E+01    0.572E+00
DAV:   3    -0.144550955288E+03    0.13232E+00   -0.11437E+00  5336   0.175E+01    0.406E+00
DAV:   4    -0.144559324034E+03   -0.83687E-02   -0.31995E-01  7064   0.102E+01    0.587E+00
DAV:   5    -0.144563013674E+03   -0.36896E-02   -0.81688E-02  7816   0.234E+00    0.530E+00
DAV:   6    -0.144560694698E+03    0.23190E-02   -0.16292E-02  8768   0.151E+00    0.127E+00
DAV:   7    -0.144552738677E+03    0.79560E-02   -0.25579E-02  7824   0.246E+00    0.306E+00
DAV:   8    -0.144553455929E+03   -0.71725E-03   -0.56751E-03  6072   0.535E-01    0.352E+00
DAV:   9    -0.144553602078E+03   -0.14615E-03   -0.46212E-04  8192   0.204E-01    0.388E+00
DAV:  10    -0.144553400510E+03    0.20157E-03   -0.26553E-03  7784   0.497E-01    0.270E+00
DAV:  11    -0.144553532330E+03   -0.13182E-03   -0.69513E-04  7008   0.279E-01    0.225E+00
DAV:  12    -0.144553497710E+03    0.34620E-04   -0.98746E-05  7000   0.955E-02    0.199E+00
DAV:  13    -0.144553487834E+03    0.98763E-05   -0.76644E-05  7520   0.780E-02    0.118E+00
DAV:  14    -0.144553393204E+03    0.94630E-04   -0.74515E-05  7400   0.136E-01    0.113E+00
DAV:  15    -0.144553332347E+03    0.60857E-04   -0.14964E-04  8672   0.120E-01    0.304E-01
DAV:  16    -0.144553324515E+03    0.78322E-05   -0.33048E-05  5624   0.477E-02    0.212E-01
DAV:  17    -0.144553300723E+03    0.23791E-04   -0.65116E-05  7600   0.106E-01    0.925E-02
DAV:  18    -0.144553295916E+03    0.48079E-05   -0.40135E-05  5264   0.612E-02    0.552E-02
DAV:  19    -0.144553296385E+03   -0.46979E-06   -0.10495E-05  4120   0.233E-02
   1 F= -.14455330E+03 E0= -.14455330E+03  d E =-.364975E-32
  in kB      43.31061    42.76309    43.79848    -0.00000    -0.00000     0.47986
  external pressure =       43.29 kB  Pullay stress =        0.00 kB

S1696 at 5 GPa, as DFT relaxed it:
C2/m; a 5.683, b 10.400, c 6.298, α 90.0, β 109.6, γ 90.0
Rb 4g 0.000 0.183 0.000
Cu 4h 0.500 0.128 0.500
Cu 4h 0.500 0.378 0.500
B 4i 0.403 0.000 0.835
O 8j 0.823 0.382 0.698
O 4i 0.672 0.000 0.961
Rb has 6 O at 2.62–3.13 Å; Cu has 2 O at 1.84–1.85 Å; B has 4 O at 1.47–1.48 Å.

VASP's OSZICAR for S1696 at 5 GPa, and the stress from its OUTCAR, to which the script adds a correction for the finite basis (the Pulay stress):
       N       E                     dE             d eps       ncg     rms          rms(c)
DAV:   1    -0.144188135156E+03   -0.14419E+03   -0.30447E+00  6888   0.194E+01    0.136E+01
DAV:   2    -0.144140350572E+03    0.47785E-01   -0.14462E+00  6040   0.227E+01    0.539E+00
DAV:   3    -0.144139644435E+03    0.70614E-03   -0.10633E+00  6384   0.215E+01    0.538E+00
DAV:   4    -0.144093911117E+03    0.45733E-01   -0.32103E-01  7352   0.100E+01    0.341E+00
DAV:   5    -0.144099285303E+03   -0.53742E-02   -0.80059E-02  7312   0.224E+00    0.264E+00
DAV:   6    -0.144098635459E+03    0.64984E-03   -0.27833E-02  8000   0.128E+00    0.392E-01
DAV:   7    -0.144097552724E+03    0.10827E-02   -0.73001E-03  6488   0.991E-01    0.781E-01
DAV:   8    -0.144097680636E+03   -0.12791E-03   -0.13019E-03  8152   0.242E-01    0.400E-01
DAV:   9    -0.144097696037E+03   -0.15402E-04   -0.64302E-04  7536   0.202E-01    0.832E-02
DAV:  10    -0.144097676163E+03    0.19874E-04   -0.11966E-04  7568   0.134E-01    0.170E-01
DAV:  11    -0.144097672837E+03    0.33264E-05   -0.81620E-05  7512   0.721E-02    0.686E-02
DAV:  12    -0.144097673713E+03   -0.87638E-06   -0.59884E-06  3496   0.284E-02
   1 F= -.14409767E+03 E0= -.14409767E+03  d E =-.596190E-19
  in kB      44.94059    44.68153    45.52180     0.00000    -0.00000    -0.18556
  external pressure =       45.05 kB  Pullay stress =        0.00 kB

S561 at 5 GPa, as DFT relaxed it:
Fmmm; a 5.752, b 10.368, c 11.876, α 90.0, β 90.0, γ 90.0
Rb 8h 0.500 0.684 0.000
Cu 16k 0.250 0.625 0.750
B 8i 0.500 0.000 0.916
O 16m 0.500 0.882 0.846
O 8g 0.689 0.000 0.000
Rb has 4 O at 2.61–2.75 Å; Cu has 2 O at 1.84 Å; B has 4 O at 1.47–1.48 Å.

VASP's OSZICAR for S561 at 5 GPa, and the stress from its OUTCAR, to which the script adds a correction for the finite basis (the Pulay stress):
       N       E                     dE             d eps       ncg     rms          rms(c)
DAV:   1    -0.144272566645E+03   -0.14427E+03   -0.25077E+00  7440   0.177E+01    0.112E+01
DAV:   2    -0.144167080313E+03    0.10549E+00   -0.11692E+00  6288   0.159E+01    0.580E+00
DAV:   3    -0.144169276253E+03   -0.21959E-02   -0.77933E-01  6648   0.105E+01    0.416E+00
DAV:   4    -0.144140659351E+03    0.28617E-01   -0.15119E-01  7168   0.522E+00    0.142E+00
DAV:   5    -0.144140159240E+03    0.50011E-03   -0.36278E-02  8000   0.146E+00    0.135E+00
DAV:   6    -0.144140721563E+03   -0.56232E-03   -0.46759E-03  7056   0.488E-01    0.414E-01
DAV:   7    -0.144140437978E+03    0.28358E-03   -0.28173E-03  7488   0.601E-01    0.933E-01
DAV:   8    -0.144140423270E+03    0.14709E-04   -0.43746E-04  8664   0.171E-01    0.110E-01
DAV:   9    -0.144140410105E+03    0.13165E-04   -0.21565E-04  8608   0.124E-01    0.632E-02
DAV:  10    -0.144140408029E+03    0.20754E-05   -0.24472E-05  5544   0.353E-02
   1 F= -.14414041E+03 E0= -.14414041E+03  d E =-.338520E-26
  in kB      45.32827    44.91803    45.73051     0.00000    -0.00000     0.00000
  external pressure =       45.33 kB  Pullay stress =        0.00 kB

S13 at 5 GPa, as DFT relaxed it:
P21/c; a 7.566, b 5.757, c 10.895, α 90.0, β 122.0, γ 90.0
Rb 4e 0.307 0.774 0.850
Cu 2c 0.000 0.500 0.000
Cu 2a 0.000 0.000 0.000
Cu 4e 0.701 0.804 0.809
B 4e 0.219 0.230 0.413
O 4e 0.755 0.902 0.986
O 4e 0.072 0.063 0.369
O 4e 0.642 0.754 0.629
Rb has 7 O at 2.71–3.01 Å; Cu has 2 O at 1.78–1.87 Å; B has 3 O at 1.35–1.42 Å; Cu–Cu contacts of 2.39 Å.

VASP's OSZICAR for S13 at 5 GPa, and the stress from its OUTCAR, to which the script adds a correction for the finite basis (the Pulay stress):
       N       E                     dE             d eps       ncg     rms          rms(c)
DAV:   1    -0.288386723029E+03   -0.28839E+03   -0.39201E+00  6075   0.217E+01    0.877E+00
DAV:   2    -0.288274155455E+03    0.11257E+00   -0.37621E+00  5745   0.235E+01    0.691E+00
DAV:   3    -0.288012997328E+03    0.26116E+00   -0.10843E+00  5595   0.146E+01    0.316E+00
DAV:   4    -0.288044778424E+03   -0.31781E-01   -0.34590E-01  7095   0.376E+00    0.696E+00
DAV:   5    -0.288045407975E+03   -0.62955E-03   -0.66575E-02  7725   0.158E+00    0.118E+01
DAV:   6    -0.288042530432E+03    0.28775E-02   -0.49105E-02  6030   0.205E+00    0.103E+01
DAV:   7    -0.288043523824E+03   -0.99339E-03   -0.11816E-02  6990   0.820E-01    0.891E+00
DAV:   8    -0.288043031969E+03    0.49185E-03   -0.38506E-03  6090   0.707E-01    0.772E+00
DAV:   9    -0.288043069692E+03   -0.37722E-04   -0.66016E-04  7530   0.185E-01    0.713E+00
DAV:  10    -0.288043079498E+03   -0.98063E-05   -0.18822E-04  7170   0.118E-01    0.627E+00
DAV:  11    -0.288042905858E+03    0.17364E-03   -0.21186E-04  6105   0.143E-01    0.481E+00
DAV:  12    -0.288042805381E+03    0.10048E-03   -0.25401E-04  7065   0.718E-02    0.286E+00
DAV:  13    -0.288042743665E+03    0.61716E-04   -0.12502E-04  6300   0.686E-02    0.153E+00
DAV:  14    -0.288042716241E+03    0.27423E-04   -0.11306E-04  6420   0.620E-02    0.431E-01
DAV:  15    -0.288042715584E+03    0.65739E-06   -0.30297E-05  5085   0.250E-02
   1 F= -.28804272E+03 E0= -.28804272E+03  d E =-.229749E-12
  in kB      43.76954    42.51298    43.44815     0.00000     0.00000    -0.15069
  external pressure =       43.24 kB  Pullay stress =        0.00 kB

Cu at 5 GPa, as DFT relaxed it:
Fm-3m; a 3.525, b 3.525, c 3.525, α 90.0, β 90.0, γ 90.0
Cu 4b 0.500 0.000 0.000
Cu has 12 neighbours at 2.49 Å.

VASP's OSZICAR for Cu at 5 GPa, and the stress from its OUTCAR, to which the script adds a correction for the finite basis (the Pulay stress):
       N       E                     dE             d eps       ncg     rms          rms(c)
DAV:   1    -0.106141651723E+02   -0.10614E+02   -0.62075E-01  5992   0.831E+00    0.309E+00
DAV:   2    -0.105626489793E+02    0.51516E-01   -0.90332E-01  7272   0.104E+01    0.150E+00
DAV:   3    -0.105411959261E+02    0.21453E-01   -0.14417E-01  7220   0.390E+00    0.904E-02
DAV:   4    -0.105416373183E+02   -0.44139E-03   -0.14188E-03  7220   0.237E-01    0.389E-02
DAV:   5    -0.105416483035E+02   -0.10985E-04   -0.19045E-05  6520   0.540E-02    0.213E-02
DAV:   6    -0.105416424464E+02    0.58571E-05   -0.31759E-05  7180   0.484E-02    0.132E-03
DAV:   7    -0.105416426891E+02   -0.24274E-06   -0.40893E-07  6660   0.532E-03
   1 F= -.10541643E+02 E0= -.10540888E+02  d E =-.151018E-02
  in kB      37.86066    37.86066    37.86066     0.00000    -0.00000     0.00000
  external pressure =       37.86 kB  Pullay stress =        0.00 kB

CuO at 5 GPa, as DFT relaxed it:
C2/c; a 4.251, b 3.757, c 5.150, α 90.0, β 90.6, γ 90.0
Cu 4c 0.250 0.250 0.000
O 4e 0.500 0.996 0.250
Cu has 4 O at 1.92 Å.

VASP's OSZICAR for CuO at 5 GPa, and the stress from its OUTCAR, to which the script adds a correction for the finite basis (the Pulay stress):
       N       E                     dE             d eps       ncg     rms          rms(c)
DAV:   1     0.427557877838E+03    0.42756E+03   -0.19567E+04 33248   0.152E+03
DAV:   2    -0.107912388533E+02   -0.43835E+03   -0.39085E+03 36772   0.564E+02
DAV:   3    -0.507138795051E+02   -0.39923E+02   -0.38262E+02 42978   0.196E+02
DAV:   4    -0.518953789336E+02   -0.11815E+01   -0.11769E+01 43972   0.425E+01
DAV:   5    -0.519420988298E+02   -0.46720E-01   -0.46713E-01 45248   0.797E+00
DAV:   6    -0.519434776898E+02   -0.13789E-02   -0.13788E-02 46266   0.114E+00    0.227E+01
DAV:   7    -0.359754109983E+02    0.15968E+02   -0.16609E+01 43268   0.755E+01    0.257E+01
DAV:   8    -0.358473932252E+02    0.12802E+00   -0.19966E+00 49138   0.146E+01    0.192E+01
DAV:   9    -0.357057397583E+02    0.14165E+00   -0.68299E-01 48904   0.113E+01    0.831E+00
DAV:  10    -0.357370237707E+02   -0.31284E-01   -0.22656E-01 61108   0.746E+00    0.237E+00
DAV:  11    -0.357141051741E+02    0.22919E-01   -0.39869E-02 50164   0.330E+00    0.121E+00
DAV:  12    -0.357026176345E+02    0.11488E-01   -0.32112E-02 60262   0.310E+00    0.383E-01
DAV:  13    -0.357032734214E+02   -0.65579E-03   -0.55157E-03 39158   0.982E-01    0.211E-01
DAV:  14    -0.357035013778E+02   -0.22796E-03   -0.36765E-04 54310   0.342E-01    0.946E-02
DAV:  15    -0.357035599224E+02   -0.58545E-04   -0.12181E-04 40208   0.108E-01    0.546E-02
DAV:  16    -0.357035719682E+02   -0.12046E-04   -0.16927E-05 43624   0.128E-01    0.147E-02
DAV:  17    -0.357035747841E+02   -0.28160E-05   -0.47022E-06 37082   0.321E-02    0.647E-03
DAV:  18    -0.357035760969E+02   -0.13128E-05   -0.90140E-07 22182   0.123E-02    0.353E-03
DAV:  19    -0.357035755714E+02    0.52554E-06   -0.34714E-07 20424   0.813E-03
   1 F= -.35703576E+02 E0= -.35701861E+02  d E =-.342947E-02  mag=     1.8643
  in kB      38.98519    39.24379    38.68148    -0.00000     0.00000     0.47990
  external pressure =       38.97 kB  Pullay stress =        0.00 kB

RbBO2 at 5 GPa, as DFT relaxed it:
Immm; a 3.958, b 5.513, c 9.235, α 90.0, β 90.0, γ 90.0
Rb 4j 0.000 0.500 0.674
B 4f 0.249 0.500 0.000
O 4i 0.500 0.500 0.882
O 4g 0.000 0.300 0.000
Rb has 10 O at 2.76–3.21 Å; B has 4 O at 1.48 Å.

VASP's OSZICAR for RbBO2 at 5 GPa, and the stress from its OUTCAR, to which the script adds a correction for the finite basis (the Pulay stress):
       N       E                     dE             d eps       ncg     rms          rms(c)
DAV:   1    -0.886841214860E+02   -0.88684E+02   -0.13429E+00  4920   0.133E+01    0.544E+00
DAV:   2    -0.886910282281E+02   -0.69067E-02   -0.85951E-02  7344   0.198E+00    0.374E+00
DAV:   3    -0.886917583104E+02   -0.73008E-03   -0.94900E-03  6464   0.759E-01    0.441E-01
DAV:   4    -0.886916536217E+02    0.10469E-03   -0.13086E-03  6208   0.342E-01    0.253E-01
DAV:   5    -0.886916373260E+02    0.16296E-04   -0.11668E-04  6880   0.838E-02    0.141E-01
DAV:   6    -0.886916360018E+02    0.13242E-05   -0.58360E-05  5816   0.656E-02    0.132E-01
DAV:   7    -0.886916380460E+02   -0.20442E-05   -0.72738E-06  4760   0.203E-02
   1 F= -.88691638E+02 E0= -.88691638E+02  d E =-.253327E-17
  in kB      48.34638    48.15071    48.21882    -0.00000     0.00000     0.00000
  external pressure =       48.24 kB  Pullay stress =        0.00 kB
